# A pull to the peak of the stress for S98: K2NaCa6Ta6Tl2CuO24

Its self-consistent runs, the preliminary ones and those for corrections included. Energies and band edges depend on the cutoff and k-points, and different programs and functionals share no zero. A gap that is reported also takes in k-points off these meshes
| Program | Functional | Cutoff (eV) | Cell | Å³/atom | k-points | Energy (eV) | Band edges on its mesh (eV) | Pressure (GPa) | Largest force (eV/Å) |
| --- | --- | --- | --- | --- | --- | --- | --- | --- | --- |
| Our DFT code | r2scan+rvv10 | 500 | K2Na1Tl2Ca6Cu1Ta6O24 | 13.433 | 13 | −118384.20935 | 9.0834 10.6796 | −0.008 | 0.0094 |
| Our DFT code | r2scan+rvv10 | 500 | K2Na1Tl2Ca6Cu1Ta6O24 | 13.433 | 42 | −118384.20929 | 9.0942 10.6524 | −0.008 | 0.0092 |
| Our DFT code | r2scan+rvv10 | 500 | K2Na1Tl2Ca6Cu1Ta6O24 | 13.491 | 19 | −118384.18409 | 9.0362 10.6021 | −0.464 | 0.0012 |
| Our DFT code | r2scan+rvv10 | 500 | K2Na1Tl2Ca6Cu1Ta6O24 | 13.627 | 19 | −118384.15161 | 8.8624 10.4855 | −1.566 | 0.0006 |
| Our DFT code | r2scan+rvv10 | 500 | K2Na1Tl2Ca6Cu1Ta6O24 | 13.627 | 19 | −118384.15330 | 8.8742 10.4456 | −1.474 | 0.0021 |
| Our DFT code | r2scan+rvv10 | 500 | K2Na1Tl2Ca6Cu1Ta6O24 | 13.491 | 19 | −118384.16531 | 9.0669 10.6396 | −0.476 | 0.0013 |
| Our DFT code | r2scan+rvv10 | 500 | K2Na1Tl2Ca6Cu1Ta6O24 | 13.491 | 19 | −118384.16806 | 9.0350 10.6104 | −0.396 | 0.0007 |
| Our DFT code | r2scan+rvv10 | 500 | K2Na1Tl2Ca6Cu1Ta6O24 | 13.491 | 19 | −118384.16757 | 9.0274 10.5892 | −0.398 | 0.0007 |
| Our DFT code | r2scan+rvv10 | 500 | K2Na1Tl2Ca6Cu1Ta6O24 | 13.494 | 19 | −118384.18434 | 9.0326 10.6021 | −0.481 | 0.0012 |
| Our DFT code | r2scan+rvv10 | 500 | K2Na1Tl2Ca6Cu1Ta6O24 | 13.668 | 19 | −118383.81462 | 8.8651 10.4437 | −1.746 | 0.0008 |
| Our DFT code | r2scan+rvv10 | 500 | K2Na1Tl2Ca6Cu1Ta6O24 | 13.685 | 19 | −118383.81515 | 8.8448 10.4266 | −1.876 | 0.0007 |
| Our DFT code | r2scan+rvv10 | 500 | K2Na1Tl2Ca6Cu1Ta6O24 | 13.924 | 19 | −118382.70258 | 8.6139 10.2921 | −3.164 | 0.0059 |
| Our DFT code | r2scan+rvv10 | 500 | K2Na1Tl2Ca6Cu1Ta6O24 | 13.967 | 19 | −118382.70572 | 8.5587 10.2520 | −3.447 | 0.0102 |
| Our DFT code | r2scan+rvv10 | 500 | K2Na1Tl2Ca6Cu1Ta6O24 | 14.233 | 19 | −118381.10540 | 8.2390 10.2187 | −3.796 | 0.0067 |
| Our DFT code | r2scan+rvv10 | 500 | K2Na1Tl2Ca6Cu1Ta6O24 | 14.305 | 19 | −118381.27659 | 7.9691 10.0528 | −2.621 | 0.0063 |
| Our DFT code | r2scan+rvv10 | 500 | K2Na1Tl2Ca6Cu1Ta6O24 | 14.657 | 19 | −118381.45431 | 7.5877 9.8107 | −3.644 | 0.0023 |
| Our DFT code | r2scan+rvv10 | 500 | K2Na1Tl2Ca6Cu1Ta6O24 | 14.445 | 19 | −118381.54726 | 7.7942 10.0209 | −2.203 | 0.0069 |
| Our DFT code | r2scan+rvv10 | 500 | K2Na1Tl2Ca6Cu1Ta6O24 | 14.472 | 19 | −118381.55045 | 7.7707 9.9915 | −2.367 | 0.0103 |
| Our DFT code | r2scan+rvv10 | 500 | K2Na1Tl2Ca6Cu1Ta6O24 | 14.479 | 19 | −118381.55200 | 7.7674 9.9855 | −2.402 | 0.0024 |
| Our DFT code | r2scan+rvv10 | 500 | K2Na1Tl2Ca6Cu1Ta6O24 | 13.828 | 19 | −118383.33983 | 8.6974 10.3175 | −2.771 | 0.0052 |
| Our DFT code | r2scan+rvv10 | 500 | K2Na1Tl2Ca6Cu1Ta6O24 | 14.102 | 19 | −118381.94580 | 8.4188 10.2362 | −3.822 | 0.0102 |
| Our DFT code | r2scan+rvv10 | 500 | K2Na1Tl2Ca6Cu1Ta6O24 | 14.129 | 19 | −118381.94680 | 8.3856 10.2082 | −3.980 | 0.0072 |
| Our DFT code | r2scan+rvv10 | 500 | K2Na1Tl2Ca6Cu1Ta6O24 | 14.049 | 19 | −118382.33923 | 8.4753 10.2271 | −3.760 | 0.0124 |
| Our DFT code | r2scan+rvv10 | 500 | K2Na1Tl2Ca6Cu1Ta6O24 | 14.209 | 19 | −118381.53495 | 8.2922 10.1968 | −4.098 | 0.0054 |
